# Thermal expansion and heat capacity: Na2Li3In2Cu3Ag2Sn4S2O12, polymorph S3

The nominal charges in Na2Li3In2Cu3Ag2Sn4S2O12 are Na +1, Li +1, In +1, Cu +1, Ag +1, Sn +4, S -2 and O -2.

Thermal expansion and heat capacity of polymorph S3, from harmonic phonons in the learned potential
| At 300 K | Value | Error bar | The bar covers |
| --- | --- | --- | --- |
| Volume expansion, first order (10⁻⁶/K) | 33.3 | ±4.7 | supercell, mesh and strain; the two theories |
| Volume expansion, quasi-harmonic over volume (10⁻⁶/K) | 38.0 | ±4.9 | the two theories; the fit's range |
| Grüneisen parameter, αBV/Cv | 0.97 | ±0.14 | supercell, mesh and strain; the two theories |
| Cp (J/(K mol of atoms)) | 20.47 | ±0.06 | supercell, mesh and strain; the expansion's bar |
| Vibrational entropy (J/(K mol of atoms)) | 24.18 | ±0.01 | supercell, mesh and strain |
| Static bulk modulus (GPa) | 69.9 | ±0.1 | supercell, mesh and strain |
| Bulk modulus, quasi-harmonic over volume (GPa) | 63.4 | ±1.1 | the fit's range |
| Cp (J/(g K)) | 0.428 | ±0.001 | supercell, mesh and strain; the expansion's bar |
| Debye temperature of the hot limit, from the mean square frequency (K) | 664 | not calculated | nothing |

Linear expansion of S3 at 300 K, to first order (10⁻⁶/K)
| Run | Along a | Along b | Along c | Least principal value | Middle | Greatest |
| --- | --- | --- | --- | --- | --- | --- |
| Main | 14.2 | 8.5 | 10.6 | 7.0 | 11.7 | 14.6 |
| Repeated with other settings | 14.0 | 8.6 | 10.6 | 7.5 | 11.3 | 14.3 |

Against temperature
| T (K) | Volume expansion, first order (10⁻⁶/K) | Volume expansion, quasi-harmonic over volume (10⁻⁶/K) | Cp, first order (J/(g K)) | Bulk modulus, quasi-harmonic over volume (GPa) |
| --- | --- | --- | --- | --- |
| 100 | 17.6 | 19.2 | 0.209 | 67.0 |
| 200 | 28.2 | 31.2 | 0.353 | 65.3 |
| 300 | 33.3 | 38.0 | 0.428 | 63.4 |
| 400 | 35.8 | 42.5 | 0.467 | 61.4 |
| 600 | 37.9 | 49.2 | 0.504 | 57.1 |
| 900 | 39.0 | 59.6 | 0.526 | 50.1 |

Sources of the error bar on the first-order volume expansion of S3, added in quadrature
| Source | Arithmetic | Change (10⁻⁶/K) |
| --- | --- | --- |
| supercell, mesh and strain | 33.14 − 33.29 | −0.15 |
| the two theories | 37.99 − 33.29 | 4.70 |

Limits and warnings
No bar covers anharmonicity beyond the quasi-harmonic level or the functional's error.
For Cu in S3 40% of the rms force isn't harmonic at 300 K, so that element's motion is rough from there.
No separate long-range electric term is added to the phonons, so the splitting of longitudinal from transverse optical modes is missing at Γ and rough near it.
Values above room temperature assume that the phase survives.

Wall time and hardware
The relaxation and the phonons at rest, under strain and at each volume, with their tests, in the learned potential, for S3 (60 atoms in the cell): 236 s on one H100 and 20 CPU cores, both shared with up to five other calculations.
